# Powder patterns and thermal motion: Ge2Bi3Sb3F32, polymorph S10

DFT here is VASP in r²SCAN+rVV10.

The nominal charges in Ge2Bi3Sb3F32 are Ge +4, Bi +3, Sb +5 and F -1.

Conventional cell of polymorph S10 at 300 K, from DFT's static cell and the learned potential's expansion by zero-point and thermal motion together
| Space group | a (Å) | b | c | α (°) | β | γ |
| --- | --- | --- | --- | --- | --- | --- |
| P1 | 8.331 | 9.359 | 9.264 | 78.9 | 70.6 | 64.9 |

Its highest X-ray peaks from 2θ = 3.1° to 70°, simulated for a wavelength of 1.5406 Å and lines 0.12° wide, each given by the reflection that adds the most at its top, and how far the learned potential's own cell would shift that
| h k l | d (Å) | 2θ (°) | Peak's height (highest = 100) | Shift in 2θ (°) |
| --- | --- | --- | --- | --- |
| 1 1 0 | 7.009 | 12.62 | 58 | −0.10 |
| 0 1 1 | 6.262 | 14.13 | 74 | −0.15 |
| 0 0 2 | 4.361 | 20.35 | 48 | −0.31 |
| 2 1 1 | 4.133 | 21.48 | 100 | 0.05 |
| 0 2 1 | 3.899 | 22.79 | 59 | −0.14 |
| 0 1 −2 | 3.786 | 23.48 | 72 | −0.25 |

Mean square displacements in S10 at 300 K, in the learned potential (Å²)
| F | Ge | Sb | Bi |
| --- | --- | --- | --- |
| 0.0333 | 0.0188 | 0.0158 | 0.0131 |

Limits and warnings
Texture, absorption, anomalous scattering and diffuse scattering are left out.
With the force constants interpolated between the supercell's own wave vectors, S10 has imaginary modes down to 0.21i THz, which are left out of any sum that meets them. At q = (0, 0, 1/6) in the conventional cell's reciprocal axes, interpolation gives 0.21i THz, and a supercell that holds that wave vector gives 0.19 THz. So that mode is an artefact of the interpolation.
In S10 54% of the rms force at 600 K isn't harmonic, so its values at that temperature and above are rough.
For F in S10 44% of the rms force isn't harmonic at 300 K, so that element's motion is rough from there.
No separate long-range electric term is added to the phonons, so the splitting of longitudinal from transverse optical modes is missing at Γ and rough near it.
